# Tests for magnetic moments: TaVAu2O6

The nominal charges in TaVAu2O6 are Ta +5, V +5, Au +1 and O -2.

Our DFT code, spin-polarised r²SCAN, polymorph F1 (state F1-1), seeded moments: parallel (some lines and columns)
Crystal: 20 atoms, lattice volume = 266.255 Å³
Starting moments: Σ|m| = 20 μB on 20 of 20 sites
SCF iter   1: F=-83530.825471 eV  dr2=1.80e3  M=8.058 μB ∫|m|=8.496 μB
SCF iter   2: F=-85151.393471 eV  dr2=8.65e1  M=0.601 μB ∫|m|=2.352 μB
SCF iter  12: F=-85207.118989 eV  dr2=2.73e-3  M=0.000 μB ∫|m|=0.052 μB
SCF iter  23: F=-85207.119608 eV  dr2=1.92e-10  M=0.000 μB ∫|m|=0.000 μB
SCF converged after 23 iterations
Magnetization: 0.0000 μB (100.0000 up, 100.0000 down)
Absolute magnetization: 0.0000 μB (∫|ρ↑−ρ↓|, with the PAW one-centre terms)
E sigma→0 (E₀):  -85207.119608 eV

Our DFT code, spin-polarised r²SCAN, polymorph F1 (state F1-1), seeded moments: opposed 1 (some lines and columns)
Crystal: 20 atoms, lattice volume = 266.255 Å³
Starting moments: Σ|m| = 20 μB on 20 of 20 sites
SCF iter   1: F=-83485.416820 eV  dr2=1.85e3  M=0.809 μB ∫|m|=8.892 μB
SCF iter   2: F=-85150.754741 eV  dr2=8.85e1  M=0.000 μB ∫|m|=3.098 μB
SCF iter  12: F=-85207.119442 eV  dr2=1.15e-4  M=0.000 μB ∫|m|=0.049 μB
SCF iter  23: F=-85207.119608 eV  dr2=6.17e-11  M=0.000 μB ∫|m|=0.000 μB
SCF converged after 23 iterations
Magnetization: 0.0000 μB (100.0000 up, 100.0000 down)
Absolute magnetization: 0.0000 μB (∫|ρ↑−ρ↓|, with the PAW one-centre terms)
E sigma→0 (E₀):  -85207.119608 eV

Our DFT code, spin-polarised r²SCAN, polymorph F1 (state F1-1), seeded moments: opposed 2 (some lines and columns)
Crystal: 20 atoms, lattice volume = 266.255 Å³
Starting moments: Σ|m| = 20 μB on 20 of 20 sites
SCF iter   1: F=-83525.124925 eV  dr2=1.80e3  M=0.392 μB ∫|m|=9.017 μB
SCF iter   2: F=-85151.311452 eV  dr2=8.73e1  M=-0.000 μB ∫|m|=2.949 μB
SCF iter  12: F=-85207.119500 eV  dr2=8.81e-5  M=0.000 μB ∫|m|=0.036 μB
SCF iter  22: F=-85207.119608 eV  dr2=1.54e-10  M=0.000 μB ∫|m|=0.000 μB
SCF converged after 22 iterations
Magnetization: 0.0000 μB (100.0000 up, 100.0000 down)
Absolute magnetization: 0.0000 μB (∫|ρ↑−ρ↓|, with the PAW one-centre terms)
E sigma→0 (E₀):  -85207.119608 eV

Our DFT code, spin-polarised r²SCAN, polymorph F3 (state F3-1), seeded moments: parallel (some lines and columns)
Crystal: 40 atoms, lattice volume = 535.081 Å³
Starting moments: Σ|m| = 40 μB on 40 of 40 sites
SCF iter   1: F=-166920.972774 eV  dr2=3.74e3  M=15.961 μB ∫|m|=16.867 μB
SCF iter   2: F=-170302.005133 eV  dr2=1.76e2  M=0.780 μB ∫|m|=4.524 μB
SCF iter  13: F=-170414.286796 eV  dr2=1.36e-3  M=0.000 μB ∫|m|=0.077 μB
SCF iter  24: F=-170414.287051 eV  dr2=3.36e-10  M=0.000 μB ∫|m|=0.000 μB
SCF converged after 24 iterations
Magnetization: 0.0000 μB (200.0000 up, 200.0000 down)
Absolute magnetization: 0.0001 μB (∫|ρ↑−ρ↓|, with the PAW one-centre terms)
E sigma→0 (E₀):  -170414.287051 eV

Our DFT code, spin-polarised r²SCAN, polymorph F3 (state F3-1), seeded moments: opposed 1 (some lines and columns)
Crystal: 40 atoms, lattice volume = 535.081 Å³
Starting moments: Σ|m| = 40 μB on 40 of 40 sites
SCF iter   1: F=-166930.553895 eV  dr2=3.74e3  M=-0.751 μB ∫|m|=18.887 μB
SCF iter   2: F=-170302.481868 eV  dr2=1.76e2  M=-0.000 μB ∫|m|=5.874 μB
SCF iter  12: F=-170414.286674 eV  dr2=2.46e-4  M=0.000 μB ∫|m|=0.095 μB
SCF iter  23: F=-170414.287051 eV  dr2=1.50e-10  M=0.000 μB ∫|m|=0.000 μB
SCF converged after 23 iterations
Magnetization: 0.0000 μB (200.0000 up, 200.0000 down)
Absolute magnetization: 0.0001 μB (∫|ρ↑−ρ↓|, with the PAW one-centre terms)
E sigma→0 (E₀):  -170414.287051 eV

Our DFT code, spin-polarised r²SCAN, polymorph F3 (state F3-1), seeded moments: opposed 2 (some lines and columns)
Crystal: 40 atoms, lattice volume = 535.081 Å³
Starting moments: Σ|m| = 40 μB on 40 of 40 sites
SCF iter   1: F=-166955.693755 eV  dr2=3.71e3  M=-1.754 μB ∫|m|=17.437 μB
SCF iter   2: F=-170301.956346 eV  dr2=1.76e2  M=-0.015 μB ∫|m|=5.898 μB
SCF iter  12: F=-170414.286666 eV  dr2=2.47e-4  M=0.000 μB ∫|m|=0.097 μB
SCF iter  22: F=-170414.287051 eV  dr2=4.57e-10  M=0.000 μB ∫|m|=0.000 μB
SCF converged after 22 iterations
Magnetization: 0.0000 μB (200.0000 up, 200.0000 down)
Absolute magnetization: 0.0001 μB (∫|ρ↑−ρ↓|, with the PAW one-centre terms)
E sigma→0 (E₀):  -170414.287051 eV

Our DFT code, spin-polarised r²SCAN, polymorph S11, seeded moments: parallel (some lines and columns)
Crystal: 40 atoms, lattice volume = 532.172 Å³
Starting moments: Σ|m| = 40 μB on 40 of 40 sites
SCF iter   1: F=-167065.826209 eV  dr2=3.59e3  M=16.134 μB ∫|m|=16.988 μB
SCF iter   2: F=-170304.209449 eV  dr2=1.72e2  M=0.529 μB ∫|m|=4.576 μB
SCF iter  13: F=-170413.892563 eV  dr2=1.09e-3  M=0.000 μB ∫|m|=0.081 μB
SCF iter  24: F=-170413.892798 eV  dr2=1.36e-10  M=0.000 μB ∫|m|=0.000 μB
SCF converged after 24 iterations
Magnetization: 0.0000 μB (200.0000 up, 200.0000 down)
Absolute magnetization: 0.0001 μB (∫|ρ↑−ρ↓|, with the PAW one-centre terms)
E sigma→0 (E₀):  -170413.892798 eV

Our DFT code, spin-polarised r²SCAN, polymorph S11, seeded moments: opposed 1 (some lines and columns)
Crystal: 40 atoms, lattice volume = 532.172 Å³
Starting moments: Σ|m| = 40 μB on 40 of 40 sites
SCF iter   1: F=-166983.703557 eV  dr2=3.68e3  M=0.015 μB ∫|m|=16.939 μB
SCF iter   2: F=-170215.214063 eV  dr2=3.04e2  M=0.000 μB ∫|m|=5.838 μB
SCF iter  12: F=-170413.892379 eV  dr2=3.75e-4  M=0.000 μB ∫|m|=0.095 μB
SCF iter  23: F=-170413.892798 eV  dr2=2.37e-10  M=0.000 μB ∫|m|=0.000 μB
SCF converged after 23 iterations
Magnetization: 0.0000 μB (200.0000 up, 200.0000 down)
Absolute magnetization: 0.0001 μB (∫|ρ↑−ρ↓|, with the PAW one-centre terms)
E sigma→0 (E₀):  -170413.892798 eV

Our DFT code, spin-polarised r²SCAN, polymorph S11, seeded moments: opposed 2 (some lines and columns)
Crystal: 40 atoms, lattice volume = 532.172 Å³
Starting moments: Σ|m| = 40 μB on 40 of 40 sites
SCF iter   1: F=-167051.090051 eV  dr2=3.61e3  M=-1.444 μB ∫|m|=17.848 μB
SCF iter   2: F=-170304.550147 eV  dr2=1.71e2  M=-0.000 μB ∫|m|=5.559 μB
SCF iter  12: F=-170413.892341 eV  dr2=2.92e-4  M=0.000 μB ∫|m|=0.107 μB
SCF iter  23: F=-170413.892798 eV  dr2=1.43e-10  M=0.000 μB ∫|m|=0.000 μB
SCF converged after 23 iterations
Magnetization: 0.0000 μB (200.0000 up, 200.0000 down)
Absolute magnetization: 0.0001 μB (∫|ρ↑−ρ↓|, with the PAW one-centre terms)
E sigma→0 (E₀):  -170413.892798 eV

Our DFT code, spin-polarised r²SCAN, polymorph S12, seeded moments: parallel (some lines and columns)
Crystal: 40 atoms, lattice volume = 532.226 Å³
Starting moments: Σ|m| = 40 μB on 40 of 40 sites
SCF iter   1: F=-167011.842997 eV  dr2=3.65e3  M=16.241 μB ∫|m|=17.119 μB
SCF iter   2: F=-170302.715671 eV  dr2=1.74e2  M=0.668 μB ∫|m|=4.634 μB
SCF iter  12: F=-170413.931578 eV  dr2=1.33e-4  M=0.000 μB ∫|m|=0.116 μB
SCF iter  23: F=-170413.931871 eV  dr2=1.97e-10  M=0.000 μB ∫|m|=0.000 μB
SCF converged after 23 iterations
Magnetization: 0.0000 μB (200.0000 up, 200.0000 down)
Absolute magnetization: 0.0001 μB (∫|ρ↑−ρ↓|, with the PAW one-centre terms)
E sigma→0 (E₀):  -170413.931871 eV

Our DFT code, spin-polarised r²SCAN, polymorph S12, seeded moments: opposed 1 (some lines and columns)
Crystal: 40 atoms, lattice volume = 532.226 Å³
Starting moments: Σ|m| = 40 μB on 40 of 40 sites
SCF iter   1: F=-166979.337042 eV  dr2=3.68e3  M=-0.753 μB ∫|m|=17.680 μB
SCF iter   2: F=-170302.423089 eV  dr2=1.75e2  M=0.000 μB ∫|m|=6.005 μB
SCF iter  12: F=-170413.931420 eV  dr2=3.05e-4  M=0.000 μB ∫|m|=0.107 μB
SCF iter  23: F=-170413.931871 eV  dr2=1.82e-10  M=0.000 μB ∫|m|=0.000 μB
SCF converged after 23 iterations
Magnetization: 0.0000 μB (200.0000 up, 200.0000 down)
Absolute magnetization: 0.0001 μB (∫|ρ↑−ρ↓|, with the PAW one-centre terms)
E sigma→0 (E₀):  -170413.931871 eV

Our DFT code, spin-polarised r²SCAN, polymorph S12, seeded moments: opposed 2 (some lines and columns)
Crystal: 40 atoms, lattice volume = 532.226 Å³
Starting moments: Σ|m| = 40 μB on 40 of 40 sites
SCF iter   1: F=-167029.606884 eV  dr2=3.63e3  M=2.259 μB ∫|m|=18.893 μB
SCF iter   2: F=-170303.342656 eV  dr2=1.73e2  M=0.000 μB ∫|m|=5.804 μB
SCF iter  12: F=-170413.931537 eV  dr2=2.74e-4  M=0.000 μB ∫|m|=0.085 μB
SCF iter  23: F=-170413.931871 eV  dr2=1.65e-10  M=0.000 μB ∫|m|=0.000 μB
SCF converged after 23 iterations
Magnetization: 0.0000 μB (200.0000 up, 200.0000 down)
Absolute magnetization: 0.0001 μB (∫|ρ↑−ρ↓|, with the PAW one-centre terms)
E sigma→0 (E₀):  -170413.931871 eV

Our DFT code, spin-polarised r²SCAN, polymorph S6, seeded moments: parallel (some lines and columns)
Crystal: 40 atoms, lattice volume = 536.067 Å³
Starting moments: Σ|m| = 40 μB on 40 of 40 sites
SCF iter   1: F=-166995.542155 eV  dr2=3.67e3  M=17.011 μB ∫|m|=17.854 μB
SCF iter   2: F=-170302.045526 eV  dr2=1.75e2  M=0.739 μB ∫|m|=4.686 μB
SCF iter  13: F=-170414.105670 eV  dr2=1.20e-3  M=0.000 μB ∫|m|=0.080 μB
SCF iter  24: F=-170414.105976 eV  dr2=1.98e-10  M=0.000 μB ∫|m|=0.000 μB
SCF converged after 24 iterations
Magnetization: 0.0000 μB (200.0000 up, 200.0000 down)
Absolute magnetization: 0.0001 μB (∫|ρ↑−ρ↓|, with the PAW one-centre terms)
E sigma→0 (E₀):  -170414.105976 eV

Our DFT code, spin-polarised r²SCAN, polymorph S6, seeded moments: opposed 1 (some lines and columns)
Crystal: 40 atoms, lattice volume = 536.067 Å³
Starting moments: Σ|m| = 40 μB on 40 of 40 sites
SCF iter   1: F=-167020.538196 eV  dr2=3.64e3  M=-0.569 μB ∫|m|=19.054 μB
SCF iter   2: F=-170303.081115 eV  dr2=1.74e2  M=-0.000 μB ∫|m|=5.936 μB
SCF iter  12: F=-170414.105662 eV  dr2=2.07e-4  M=0.000 μB ∫|m|=0.086 μB
SCF iter  23: F=-170414.105976 eV  dr2=1.50e-10  M=0.000 μB ∫|m|=0.000 μB
SCF converged after 23 iterations
Magnetization: 0.0000 μB (200.0000 up, 200.0000 down)
Absolute magnetization: 0.0001 μB (∫|ρ↑−ρ↓|, with the PAW one-centre terms)
E sigma→0 (E₀):  -170414.105976 eV

Our DFT code, spin-polarised r²SCAN, polymorph S6, seeded moments: opposed 2 (some lines and columns)
Crystal: 40 atoms, lattice volume = 536.067 Å³
Starting moments: Σ|m| = 40 μB on 40 of 40 sites
SCF iter   1: F=-166975.739308 eV  dr2=3.69e3  M=0.172 μB ∫|m|=18.240 μB
SCF iter   2: F=-170302.667544 eV  dr2=1.75e2  M=0.000 μB ∫|m|=5.748 μB
SCF iter  12: F=-170414.105628 eV  dr2=2.32e-4  M=0.000 μB ∫|m|=0.089 μB
SCF iter  23: F=-170414.105976 eV  dr2=1.24e-10  M=0.000 μB ∫|m|=0.000 μB
SCF converged after 23 iterations
Magnetization: 0.0000 μB (200.0000 up, 200.0000 down)
Absolute magnetization: 0.0001 μB (∫|ρ↑−ρ↓|, with the PAW one-centre terms)
E sigma→0 (E₀):  -170414.105976 eV

Our DFT code, spin-polarised r²SCAN, polymorph S8, seeded moments: parallel (some lines and columns)
Crystal: 40 atoms, lattice volume = 525.442 Å³
Starting moments: Σ|m| = 40 μB on 40 of 40 sites
SCF iter   1: F=-166884.863194 eV  dr2=3.78e3  M=16.828 μB ∫|m|=17.634 μB
SCF iter   2: F=-170303.518260 eV  dr2=1.73e2  M=0.671 μB ∫|m|=4.468 μB
SCF iter  12: F=-170413.886605 eV  dr2=9.04e-5  M=0.000 μB ∫|m|=0.100 μB
SCF iter  22: F=-170413.886822 eV  dr2=7.98e-11  M=0.000 μB ∫|m|=0.000 μB
SCF converged after 22 iterations
Magnetization: 0.0000 μB (200.0000 up, 200.0000 down)
Absolute magnetization: 0.0000 μB (∫|ρ↑−ρ↓|, with the PAW one-centre terms)
E sigma→0 (E₀):  -170413.886822 eV

Our DFT code, spin-polarised r²SCAN, polymorph S8, seeded moments: opposed 1 (some lines and columns)
Crystal: 40 atoms, lattice volume = 525.442 Å³
Starting moments: Σ|m| = 40 μB on 40 of 40 sites
SCF iter   1: F=-166925.811225 eV  dr2=3.74e3  M=-0.796 μB ∫|m|=16.989 μB
SCF iter   2: F=-170302.009915 eV  dr2=1.75e2  M=-0.000 μB ∫|m|=5.748 μB
SCF iter  12: F=-170413.886509 eV  dr2=1.99e-4  M=0.000 μB ∫|m|=0.090 μB
SCF iter  23: F=-170413.886822 eV  dr2=1.06e-10  M=0.000 μB ∫|m|=0.000 μB
SCF converged after 23 iterations
Magnetization: 0.0000 μB (200.0000 up, 200.0000 down)
Absolute magnetization: 0.0000 μB (∫|ρ↑−ρ↓|, with the PAW one-centre terms)
E sigma→0 (E₀):  -170413.886822 eV

Our DFT code, spin-polarised r²SCAN, polymorph S8, seeded moments: opposed 2 (some lines and columns)
Crystal: 40 atoms, lattice volume = 525.442 Å³
Starting moments: Σ|m| = 40 μB on 40 of 40 sites
SCF iter   1: F=-166938.819145 eV  dr2=3.73e3  M=-0.372 μB ∫|m|=18.872 μB
SCF iter   2: F=-170301.997525 eV  dr2=1.75e2  M=-0.027 μB ∫|m|=5.885 μB
SCF iter  12: F=-170413.886611 eV  dr2=1.58e-4  M=0.000 μB ∫|m|=0.073 μB
SCF iter  23: F=-170413.886822 eV  dr2=8.77e-11  M=0.000 μB ∫|m|=0.000 μB
SCF converged after 23 iterations
Magnetization: 0.0000 μB (200.0000 up, 200.0000 down)
Absolute magnetization: 0.0000 μB (∫|ρ↑−ρ↓|, with the PAW one-centre terms)
E sigma→0 (E₀):  -170413.886822 eV

Our DFT code, spin-polarised r²SCAN, polymorph S9, seeded moments: parallel (some lines and columns)
Crystal: 20 atoms, lattice volume = 263.749 Å³
Starting moments: Σ|m| = 20 μB on 20 of 20 sites
SCF iter   1: F=-83490.045150 eV  dr2=1.84e3  M=7.896 μB ∫|m|=8.339 μB
SCF iter   2: F=-85151.212274 eV  dr2=8.69e1  M=0.447 μB ∫|m|=2.264 μB
SCF iter  13: F=-85206.958837 eV  dr2=1.59e-3  M=0.000 μB ∫|m|=0.047 μB
SCF iter  24: F=-85206.959455 eV  dr2=1.67e-10  M=0.000 μB ∫|m|=0.000 μB
SCF converged after 24 iterations
Magnetization: 0.0000 μB (100.0000 up, 100.0000 down)
Absolute magnetization: 0.0000 μB (∫|ρ↑−ρ↓|, with the PAW one-centre terms)
E sigma→0 (E₀):  -85206.959455 eV

Our DFT code, spin-polarised r²SCAN, polymorph S9, seeded moments: opposed 1 (some lines and columns)
Crystal: 20 atoms, lattice volume = 263.749 Å³
Starting moments: Σ|m| = 20 μB on 20 of 20 sites
SCF iter   1: F=-83454.654788 eV  dr2=1.88e3  M=2.063 μB ∫|m|=8.394 μB
SCF iter   2: F=-85149.964401 eV  dr2=8.93e1  M=0.000 μB ∫|m|=3.176 μB
SCF iter  12: F=-85206.959261 eV  dr2=1.22e-4  M=0.000 μB ∫|m|=0.055 μB
SCF iter  22: F=-85206.959455 eV  dr2=1.87e-10  M=0.000 μB ∫|m|=0.000 μB
SCF converged after 22 iterations
Magnetization: 0.0000 μB (100.0000 up, 100.0000 down)
Absolute magnetization: 0.0000 μB (∫|ρ↑−ρ↓|, with the PAW one-centre terms)
E sigma→0 (E₀):  -85206.959455 eV

Our DFT code, spin-polarised r²SCAN, polymorph S9, seeded moments: opposed 2 (some lines and columns)
Crystal: 20 atoms, lattice volume = 263.749 Å³
Starting moments: Σ|m| = 20 μB on 20 of 20 sites
SCF iter   1: F=-83470.934620 eV  dr2=1.86e3  M=1.085 μB ∫|m|=9.135 μB
SCF iter   2: F=-85151.176414 eV  dr2=8.75e1  M=0.000 μB ∫|m|=2.672 μB
SCF iter  12: F=-85206.959337 eV  dr2=8.80e-5  M=0.000 μB ∫|m|=0.039 μB
SCF iter  22: F=-85206.959455 eV  dr2=8.69e-11  M=0.000 μB ∫|m|=0.000 μB
SCF converged after 22 iterations
Magnetization: 0.0000 μB (100.0000 up, 100.0000 down)
Absolute magnetization: 0.0000 μB (∫|ρ↑−ρ↓|, with the PAW one-centre terms)
E sigma→0 (E₀):  -85206.959455 eV
